# Local structure and the atoms' vibrations: Li4Fe2SnBr14, polymorph S20

The nominal charges in Li4Fe2SnBr14 are Li +1, Fe +3, Sn +4 and Br -1.

Local structure and the atoms' vibrations of polymorph S20: near contacts, from the learned potential's harmonic phonons
| Pair | Contacts in the primitive cell | Mean length (Å) | Static variance (Å²) | Thermal σ² at 20 K (Å²) | At 300 K | Range of lengths (Å) | Range of σ² at 300 K |
| --- | --- | --- | --- | --- | --- | --- | --- |
| Li–Br | 48 | 2.685 | 0.0004 | 0.0120 | 0.0291 | 2.657 to 2.716 | 0.0249 to 0.0351 |
| Fe–Br | 24 | 2.550 | 0.0067 | 0.0030 | 0.0089 | 2.446 to 2.654 | 0.0055 to 0.0129 |
| Sn–Br | 12 | 2.594 | 0.0001 | 0.0018 | 0.0044 | 2.577 to 2.604 | 0.0041 to 0.0045 |

The atoms' vibrations in S20, where β is the reduced partition function ratio for a nominal isotope one unit heavier than the element's mean mass
| Element | Kinetic energy at 300 K (meV) | Mean force constant (N/m) | 1000 ln β per mass unit at 300 K | At 600 K |
| --- | --- | --- | --- | --- |
| Li | 43.16 | 25 | 21.36 | 5.44 |
| Fe | 41.34 | 116 | 1.74 | 0.44 |
| Br | 39.89 | 71 | 0.53 | 0.13 |
| Sn | 40.97 | 211 | 0.71 | 0.18 |

Limits and warnings
The motion is harmonic, so the peaks are symmetric. These values have no error bar of their own.
With the force constants interpolated between the supercell's own wave vectors, S20 has imaginary modes down to 0.20i THz, which are left out of any sum that meets them. At q = (1/27, 2/27, −11/27) in the conventional cell's reciprocal axes, interpolation gives 0.20i THz, and a supercell that holds that wave vector gives 0.33 THz. So that mode is an artefact of the interpolation.
The potential has no spins, so magnetic order, its heat capacity and its coupling to the lattice are left out.
In S20 47% of the rms force at 600 K isn't harmonic, so its values at that temperature and above are rough.
For Li in S20 51% of the rms force isn't harmonic at 300 K, so that element's motion is rough from there.
No separate long-range electric term is added to the phonons, so the splitting of longitudinal from transverse optical modes is missing at Γ and rough near it.

Wall time and hardware
The phonons, the pair distributions and the neutron spectra together, in the learned potential, for S20 (42 atoms in the cell): 18 s on one H100 and 20 CPU cores, both shared with up to five other calculations.
